# Phonons of S57 in DFT: K5Mn5Se3Br9

Calculated with VASP (r²SCAN+rVV10) and phonopy.

## The displacements

| Run | Atom | Displacement (Å) | Energy above the undisplaced cell (meV) | Restoring force over displacement (eV/Å²) | Electronic steps |
| --- | --- | --- | --- | --- | --- |
| 1 | K 1 | 0.0200 −0.0000 0.0000 | 0.35 | 1.813 | 27 |
| 2 | K 1 | 0.0031 0.0198 0.0001 | 0.24 | 1.150 | 26 |
| 3 | K 1 | 0.0009 0.0044 0.0195 | 0.43 | 1.625 | 27 |
| 4 | K 3 | 0.0200 −0.0000 0.0000 | 0.47 | 2.118 | 24 |
| 5 | K 3 | 0.0031 0.0198 0.0001 | 0.40 | 1.498 | 24 |
| 6 | K 3 | 0.0009 0.0044 0.0195 | 0.21 | 1.363 | 25 |
| 7 | K 5 | 0.0200 −0.0000 0.0000 | 0.58 | 2.675 | 25 |
| 8 | K 5 | 0.0031 0.0198 0.0001 | 0.35 | 2.046 | 27 |
| 9 | K 5 | 0.0009 0.0044 0.0195 | 0.52 | 2.420 | 24 |
| 10 | K 7 | 0.0200 −0.0000 0.0000 | 0.45 | 2.438 | 26 |
| 11 | K 7 | 0.0031 0.0198 0.0001 | 0.27 | 1.116 | 24 |
| 12 | K 7 | 0.0009 0.0044 0.0195 | 0.42 | 2.408 | 26 |
| 13 | K 9 | 0.0200 −0.0000 0.0000 | 0.34 | 1.538 | 24 |
| 14 | K 9 | 0.0031 0.0198 0.0001 | 0.23 | 0.927 | 24 |
| 15 | K 9 | 0.0009 0.0044 0.0195 | 0.38 | 1.806 | 27 |
| 16 | Mn 11 | 0.0200 −0.0000 0.0000 | 1.19 | 5.961 | 25 |
| 17 | Mn 11 | 0.0031 0.0198 0.0001 | 1.18 | 5.804 | 24 |
| 18 | Mn 11 | 0.0009 0.0044 0.0195 | 1.29 | 7.266 | 25 |
| 19 | Mn 13 | 0.0200 −0.0000 0.0000 | 0.63 | 3.294 | 26 |
| 20 | Mn 13 | 0.0031 0.0198 0.0001 | 0.97 | 4.864 | 24 |
| 21 | Mn 13 | 0.0009 0.0044 0.0195 | 0.95 | 4.105 | 25 |
| 22 | Mn 15 | 0.0200 −0.0000 0.0000 | 1.14 | 5.636 | 24 |
| 23 | Mn 15 | 0.0031 0.0198 0.0001 | 1.23 | 6.473 | 27 |
| 24 | Mn 15 | 0.0009 0.0044 0.0195 | 1.59 | 6.257 | 24 |
| 25 | Mn 17 | 0.0200 −0.0000 0.0000 | 1.05 | 6.710 | 25 |
| 26 | Mn 17 | 0.0031 0.0198 0.0001 | 1.25 | 6.508 | 24 |
| 27 | Mn 17 | 0.0009 0.0044 0.0195 | 1.40 | 5.972 | 25 |
| 28 | Mn 19 | 0.0200 −0.0000 0.0000 | 1.19 | 5.687 | 25 |
| 29 | Mn 19 | 0.0031 0.0198 0.0001 | 1.09 | 5.103 | 26 |
| 30 | Mn 19 | 0.0009 0.0044 0.0195 | 1.16 | 6.288 | 26 |
| 31 | Se 21 | 0.0200 −0.0000 0.0000 | 1.78 | 7.428 | 27 |
| 32 | Se 21 | 0.0031 0.0198 0.0001 | 0.72 | 3.246 | 25 |
| 33 | Se 21 | 0.0009 0.0044 0.0195 | 1.58 | 7.587 | 27 |
| 34 | Se 23 | 0.0200 −0.0000 0.0000 | 1.58 | 7.759 | 27 |
| 35 | Se 23 | 0.0031 0.0198 0.0001 | 0.67 | 4.130 | 27 |
| 36 | Se 23 | 0.0009 0.0044 0.0195 | 1.12 | 5.540 | 24 |
| 37 | Se 25 | 0.0200 −0.0000 0.0000 | 1.33 | 6.631 | 25 |
| 38 | Se 25 | 0.0031 0.0198 0.0001 | 1.48 | 6.791 | 27 |
| 39 | Se 25 | 0.0009 0.0044 0.0195 | 1.06 | 4.815 | 27 |
| 40 | Br 27 | 0.0200 −0.0000 0.0000 | 0.29 | 1.644 | 24 |
| 41 | Br 27 | 0.0031 0.0198 0.0001 | 0.79 | 3.721 | 24 |
| 42 | Br 27 | 0.0009 0.0044 0.0195 | 1.07 | 5.513 | 25 |
| 43 | Br 29 | 0.0200 −0.0000 0.0000 | 0.98 | 5.449 | 27 |
| 44 | Br 29 | 0.0031 0.0198 0.0001 | 0.44 | 1.910 | 27 |
| 45 | Br 29 | 0.0009 0.0044 0.0195 | 0.36 | 2.856 | 24 |
| 46 | Br 31 | 0.0200 −0.0000 0.0000 | 0.16 | 1.372 | 27 |
| 47 | Br 31 | 0.0031 0.0198 0.0001 | 0.33 | 1.665 | 24 |
| 48 | Br 31 | 0.0009 0.0044 0.0195 | 0.95 | 4.788 | 24 |
| 49 | Br 33 | 0.0200 −0.0000 0.0000 | 0.82 | 3.564 | 25 |
| 50 | Br 33 | 0.0031 0.0198 0.0001 | 0.48 | 3.351 | 24 |
| 51 | Br 33 | 0.0009 0.0044 0.0195 | 0.48 | 3.051 | 24 |
| 52 | Br 35 | 0.0200 −0.0000 0.0000 | 0.39 | 1.838 | 24 |
| 53 | Br 35 | 0.0031 0.0198 0.0001 | 0.59 | 2.898 | 27 |
| 54 | Br 35 | 0.0009 0.0044 0.0195 | 0.93 | 4.268 | 25 |
| 55 | Br 37 | 0.0200 −0.0000 0.0000 | 0.52 | 2.564 | 25 |
| 56 | Br 37 | 0.0031 0.0198 0.0001 | 0.98 | 4.912 | 24 |
| 57 | Br 37 | 0.0009 0.0044 0.0195 | 0.59 | 3.221 | 28 |
| 58 | Br 39 | 0.0200 −0.0000 0.0000 | 0.40 | 1.624 | 25 |
| 59 | Br 39 | 0.0031 0.0198 0.0001 | 1.17 | 5.552 | 24 |
| 60 | Br 39 | 0.0009 0.0044 0.0195 | 0.52 | 2.990 | 24 |
| 61 | Br 41 | 0.0200 −0.0000 0.0000 | 0.35 | 1.609 | 27 |
| 62 | Br 41 | 0.0031 0.0198 0.0001 | 1.03 | 5.252 | 27 |
| 63 | Br 41 | 0.0009 0.0044 0.0195 | 0.44 | 1.991 | 24 |
| 64 | Br 43 | 0.0200 −0.0000 0.0000 | 0.47 | 2.446 | 24 |
| 65 | Br 43 | 0.0031 0.0198 0.0001 | 0.53 | 2.539 | 24 |
| 66 | Br 43 | 0.0009 0.0044 0.0195 | 0.45 | 3.226 | 24 |
| 67 | K 1 | −0.0200 0.0000 −0.0000 | 0.37 | 1.818 | 24 |
| 68 | K 1 | −0.0031 −0.0198 −0.0001 | 0.23 | 1.195 | 27 |
| 69 | K 1 | −0.0009 −0.0044 −0.0195 | 0.19 | 1.510 | 25 |
| 70 | K 3 | −0.0200 0.0000 −0.0000 | 0.38 | 2.120 | 27 |
| 71 | K 3 | −0.0031 −0.0198 −0.0001 | 0.18 | 1.479 | 27 |
| 72 | K 3 | −0.0009 −0.0044 −0.0195 | 0.35 | 1.419 | 24 |
| 73 | K 5 | −0.0200 0.0000 −0.0000 | 0.48 | 2.676 | 27 |
| 74 | K 5 | −0.0031 −0.0198 −0.0001 | 0.45 | 1.974 | 27 |
| 75 | K 5 | −0.0009 −0.0044 −0.0195 | 0.47 | 2.479 | 24 |
| 76 | K 7 | −0.0200 0.0000 −0.0000 | 0.52 | 2.438 | 24 |
| 77 | K 7 | −0.0031 −0.0198 −0.0001 | 0.18 | 1.096 | 24 |
| 78 | K 7 | −0.0009 −0.0044 −0.0195 | 0.54 | 2.389 | 24 |
| 79 | K 9 | −0.0200 0.0000 −0.0000 | 0.27 | 1.535 | 27 |
| 80 | K 9 | −0.0031 −0.0198 −0.0001 | 0.14 | 0.941 | 25 |
| 81 | K 9 | −0.0009 −0.0044 −0.0195 | 0.34 | 1.816 | 24 |
| 82 | Mn 11 | −0.0200 0.0000 −0.0000 | 1.39 | 6.697 | 24 |
| 83 | Mn 11 | −0.0031 −0.0198 −0.0001 | 1.18 | 5.687 | 25 |
| 84 | Mn 11 | −0.0009 −0.0044 −0.0195 | 1.63 | 7.138 | 24 |
| 85 | Mn 13 | −0.0200 0.0000 −0.0000 | 0.76 | 3.857 | 25 |
| 86 | Mn 13 | −0.0031 −0.0198 −0.0001 | 0.86 | 4.353 | 25 |
| 87 | Mn 13 | −0.0009 −0.0044 −0.0195 | 0.67 | 4.171 | 27 |
| 88 | Mn 15 | −0.0200 0.0000 −0.0000 | 1.17 | 5.766 | 25 |
| 89 | Mn 15 | −0.0031 −0.0198 −0.0001 | 1.40 | 6.841 | 27 |
| 90 | Mn 15 | −0.0009 −0.0044 −0.0195 | 0.84 | 6.090 | 26 |
| 91 | Mn 17 | −0.0200 0.0000 −0.0000 | 1.48 | 6.261 | 24 |
| 92 | Mn 17 | −0.0031 −0.0198 −0.0001 | 1.38 | 6.117 | 27 |
| 93 | Mn 17 | −0.0009 −0.0044 −0.0195 | 0.93 | 5.769 | 26 |
| 94 | Mn 19 | −0.0200 0.0000 −0.0000 | 1.05 | 5.940 | 27 |
| 95 | Mn 19 | −0.0031 −0.0198 −0.0001 | 1.18 | 6.171 | 25 |
| 96 | Mn 19 | −0.0009 −0.0044 −0.0195 | 1.42 | 6.585 | 24 |
| 97 | Se 21 | −0.0200 0.0000 −0.0000 | 1.19 | 7.409 | 24 |
| 98 | Se 21 | −0.0031 −0.0198 −0.0001 | 0.60 | 3.318 | 24 |
| 99 | Se 21 | −0.0009 −0.0044 −0.0195 | 1.49 | 7.788 | 25 |
| 100 | Se 23 | −0.0200 0.0000 −0.0000 | 1.53 | 7.752 | 24 |
| 101 | Se 23 | −0.0031 −0.0198 −0.0001 | 1.00 | 4.201 | 24 |
| 102 | Se 23 | −0.0009 −0.0044 −0.0195 | 1.10 | 5.509 | 24 |
| 103 | Se 25 | −0.0200 0.0000 −0.0000 | 1.33 | 6.624 | 24 |
| 104 | Se 25 | −0.0031 −0.0198 −0.0001 | 1.17 | 6.441 | 27 |
| 105 | Se 25 | −0.0009 −0.0044 −0.0195 | 0.86 | 4.757 | 27 |
| 106 | Br 27 | −0.0200 0.0000 −0.0000 | 0.37 | 1.667 | 27 |
| 107 | Br 27 | −0.0031 −0.0198 −0.0001 | 0.71 | 3.729 | 27 |
| 108 | Br 27 | −0.0009 −0.0044 −0.0195 | 1.21 | 5.805 | 27 |
| 109 | Br 29 | −0.0200 0.0000 −0.0000 | 1.20 | 5.460 | 27 |
| 110 | Br 29 | −0.0031 −0.0198 −0.0001 | 0.31 | 1.864 | 25 |
| 111 | Br 29 | −0.0009 −0.0044 −0.0195 | 0.79 | 2.921 | 26 |
| 112 | Br 31 | −0.0200 0.0000 −0.0000 | 0.37 | 1.336 | 25 |
| 113 | Br 31 | −0.0031 −0.0198 −0.0001 | 0.33 | 1.654 | 24 |
| 114 | Br 31 | −0.0009 −0.0044 −0.0195 | 0.91 | 4.564 | 26 |
| 115 | Br 33 | −0.0200 0.0000 −0.0000 | 0.58 | 3.506 | 24 |
| 116 | Br 33 | −0.0031 −0.0198 −0.0001 | 0.85 | 3.290 | 27 |
| 117 | Br 33 | −0.0009 −0.0044 −0.0195 | 0.73 | 2.969 | 27 |
| 118 | Br 35 | −0.0200 0.0000 −0.0000 | 0.34 | 1.831 | 25 |
| 119 | Br 35 | −0.0031 −0.0198 −0.0001 | 0.58 | 2.938 | 24 |
| 120 | Br 35 | −0.0009 −0.0044 −0.0195 | 0.83 | 4.559 | 27 |
| 121 | Br 37 | −0.0200 0.0000 −0.0000 | 0.51 | 2.563 | 24 |
| 122 | Br 37 | −0.0031 −0.0198 −0.0001 | 1.05 | 5.241 | 24 |
| 123 | Br 37 | −0.0009 −0.0044 −0.0195 | 0.67 | 3.147 | 24 |
| 124 | Br 39 | −0.0200 0.0000 −0.0000 | 0.25 | 1.631 | 27 |
| 125 | Br 39 | −0.0031 −0.0198 −0.0001 | 1.13 | 5.913 | 24 |
| 126 | Br 39 | −0.0009 −0.0044 −0.0195 | 0.67 | 3.051 | 27 |
| 127 | Br 41 | −0.0200 0.0000 −0.0000 | 0.29 | 1.600 | 24 |
| 128 | Br 41 | −0.0031 −0.0198 −0.0001 | 1.01 | 4.901 | 25 |
| 129 | Br 41 | −0.0009 −0.0044 −0.0195 | 0.36 | 2.006 | 27 |
| 130 | Br 43 | −0.0200 0.0000 −0.0000 | 0.51 | 2.454 | 24 |
| 131 | Br 43 | −0.0031 −0.0198 −0.0001 | 0.49 | 2.562 | 25 |
| 132 | Br 43 | −0.0009 −0.0044 −0.0195 | 0.85 | 3.341 | 28 |

## The run that the report quotes

```
DAV:  21    -0.624954084484E+03   -0.81828E-04   -0.69024E-04  7552   0.116E-01    0.220E-02
DAV:  22    -0.624954072541E+03    0.11943E-04   -0.41478E-05  7072   0.423E-02    0.161E-02
DAV:  23    -0.624954062549E+03    0.99922E-05   -0.31433E-05  7032   0.353E-02    0.919E-03
DAV:  24    -0.624954061152E+03    0.13976E-05   -0.10935E-05  5840   0.181E-02    0.610E-03
DAV:  25    -0.624954062608E+03   -0.14563E-05   -0.35894E-06  4216   0.181E-02    0.310E-03
DAV:  26    -0.624954064198E+03   -0.15900E-05   -0.91258E-07  3648   0.112E-02    0.140E-03
DAV:  27    -0.624954064188E+03    0.95824E-08   -0.97727E-07  3600   0.116E-02
   1 F= -.62495406E+03 E0= -.62495406E+03  d E =-.319743E-64  mag=    49.9999
```

```
  FREE ENERGIE OF THE ION-ELECTRON SYSTEM (eV)
  ---------------------------------------------------
  free  energy   TOTEN  =      -624.95406419 eV

  energy  without entropy=     -624.95406419  energy(sigma->0) =     -624.95406419
 POSITION                                       TOTAL-FORCE (eV/Angst)
 -----------------------------------------------------------------------------------
      4.06196      8.52753     10.44744         0.006502     -0.003006     -0.008255
      8.26672      8.52252     10.45736         0.005267      0.003110      0.000027
      3.56103      3.92699      3.70095        -0.001962     -0.003068      0.003853
      7.76578      3.92198      3.71086        -0.002102     -0.003525      0.004340
      3.40185      1.07162      0.35168        -0.003031      0.003050     -0.002606
      7.60660      1.06661      0.36160        -0.001090      0.002805     -0.001676
      4.26524      3.53427     11.40911         0.000632     -0.003451      0.005824
      8.46999      3.52926     11.41902         0.004243     -0.003015      0.005185
      3.96264      8.78865      5.24933        -0.001306     -0.003305     -0.002660
      8.16740      8.78364      5.25924        -0.001360     -0.003308     -0.002525
      1.86374      7.28428      1.70464         0.005975     -0.001674      0.007888
      6.06850      7.27927      1.71456        -0.002511     -0.002179      0.008473
      1.81257      8.21237     14.54271         0.012189      0.002226     -0.010514
      6.01733      8.20737     14.55263        -0.000127      0.000912     -0.007685
      2.09045      4.57794      8.29739         0.000660      0.001736     -0.018827
      6.29520      4.57293      8.30731         0.000562      0.002494     -0.019079
      4.09578     10.91195     13.71895         0.063584      0.023955      0.015475
      8.30053     10.90694     13.72886         0.059543     -0.020980     -0.038584
      1.87215     11.49416      7.80844        -0.003795      0.000676      0.006641
      6.07691     11.48915      7.81836        -0.005242      0.000489      0.006770
      3.96402      6.53770      0.48083        -0.010266      0.000109      0.004194
      8.16878      6.53269      0.49075        -0.012199     -0.000642     -0.010799
      2.01744     10.01215     12.61037        -0.156209      0.004307      0.000220
      6.20220     10.00716     12.62025         0.022096      0.009694     -0.004675
      2.40472      2.20511      9.05841         0.001365     -0.005549     -0.003106
      6.60947      2.20010      9.06833         0.001467     -0.006573     -0.001567
      2.02559      5.92166     10.40242         0.001443     -0.001444      0.003938
      6.23035      5.91666     10.41234         0.002138     -0.001602      0.004117
      4.16926      5.31138      7.03867         0.006443     -0.003121      0.009099
      8.37402      5.30638      7.04858         0.005954     -0.003161      0.009107
      1.10166      1.87653      5.40292         0.005711      0.000152     -0.001292
      5.30641      1.87152      5.41284         0.005914      0.000143     -0.001148
      4.00246      6.88093     13.56694        -0.003137      0.001295      0.004860
      8.20721      6.87592     13.57686        -0.004059      0.013404      0.000381
      1.64721      6.40838      4.07350        -0.001310     -0.000865     -0.000785
      5.85197      6.40337      4.08342        -0.000005     -0.000950     -0.000515
      2.11235      3.39349     13.78470         0.000862      0.009383      0.003640
      6.31711      3.38848     13.79462         0.002056     -0.000615      0.000394
      2.57076      9.59886      2.41140        -0.003671     -0.000136      0.005784
      6.77551      9.59385      2.42132        -0.002793     -0.000434      0.005412
      1.84949      8.94530      7.82150        -0.001444     -0.001740     -0.002574
      6.05425      8.94029      7.83142        -0.000717     -0.001670     -0.002751
      1.41234      3.36009      1.23323         0.001296     -0.001580      0.012967
      5.61710      3.35508      1.24315         0.002433     -0.002348      0.013035
 -----------------------------------------------------------------------------------
    total drift:                               -0.013656     -0.004191     -0.002522
```

## Frequencies at the wave vectors that the supercell holds, in THz

(0.500, 0.000, 0.000): 0.85 1.13 1.17 1.27 1.36 1.45 1.50 1.52 1.55 1.66 1.71 1.76 1.81 1.83 1.91 1.93 1.98 2.01 2.12 2.19 2.26 2.35 2.36 2.40 2.47 2.54 2.56 2.65 2.71 2.80 2.85 2.90 2.97 2.99 3.16 3.19 3.31 3.46 3.66 3.74 3.92 4.00 4.01 4.06 4.30 4.51 4.61 4.70 4.74 4.88 4.94 5.16 5.20 5.46 5.55 5.65 5.99 6.07 6.14 6.29 6.39 6.54 6.61 6.81 6.89 7.04
